# A shear to the peak of the stress for S5: In2Ni3Si3

Its self-consistent runs, the preliminary ones and those for corrections included. Energies and band edges depend on the program, functional, cutoff and k-points. This build of our DFT code has its own zero of energy, so its totals and levels can't be compared with an earlier build's, and its gaps can differ too
| Program | Functional | Cutoff (eV) | Cell | Å³/atom | k-points | Energy (eV) | Pressure (GPa) | Largest force (eV/Å) |
| --- | --- | --- | --- | --- | --- | --- | --- | --- |
| Our DFT code | r2scan+rvv10 | 500 | Ni6In4Si6 | 14.980 | 51 | −83.67832 | 0.018 | 0.0068 |
| Our DFT code | r2scan+rvv10 | 500 | Ni6In4Si6 | 14.980 | 136 | −83.68639 | 0.043 | 0.0241 |
| Our DFT code | r2scan+rvv10 | 500 | Ni6In4Si6 | 14.980 | 146 | −83.68005 | 0.129 | 0.0012 |
| Our DFT code | r2scan+rvv10 | 500 | Ni6In4Si6 | 15.130 | 146 | −83.66689 | −1.047 | 0.0006 |
| Our DFT code | r2scan+rvv10 | 500 | Ni6In4Si6 | 15.130 | 146 | −83.66598 | −1.142 | 0.0017 |
| Our DFT code | r2scan+rvv10 | 500 | Ni6In4Si6 | 15.130 | 146 | −83.67228 | −0.626 | 0.0008 |
| Our DFT code | r2scan+rvv10 | 500 | Ni6In4Si6 | 14.980 | 146 | −83.67335 | 0.132 | 0.0011 |
| Our DFT code | r2scan+rvv10 | 500 | Ni6In4Si6 | 14.980 | 146 | −83.67703 | 0.163 | 0.0007 |
| Our DFT code | r2scan+rvv10 | 500 | Ni6In4Si6 | 14.989 | 146 | −83.68034 | −0.003 | 0.0016 |
| Our DFT code | r2scan+rvv10 | 500 | Ni6In4Si6 | 14.990 | 146 | −83.68036 | −0.003 | 0.0008 |
| Our DFT code | r2scan+rvv10 | 500 | Ni6In4Si6 | 14.990 | 146 | −83.68035 | 0.003 | 0.0006 |
| Our DFT code | r2scan+rvv10 | 500 | Ni6In4Si6 | 15.017 | 146 | −83.63756 | −0.068 | 0.0006 |
| Our DFT code | r2scan+rvv10 | 500 | Ni6In4Si6 | 15.038 | 146 | −83.65569 | 0.229 | 0.0018 |
| Our DFT code | r2scan+rvv10 | 500 | Ni6In4Si6 | 15.095 | 146 | −83.66111 | 0.158 | 0.0017 |
| Our DFT code | r2scan+rvv10 | 500 | Ni6In4Si6 | 15.119 | 146 | −83.66142 | 0.015 | 0.0004 |
| Our DFT code | r2scan+rvv10 | 500 | Ni6In4Si6 | 15.121 | 146 | −83.66142 | −0.001 | 0.0014 |
| Our DFT code | r2scan+rvv10 | 500 | Ni6In4Si6 | 15.121 | 146 | −83.66142 | −0.002 | 0.0012 |
| Our DFT code | r2scan+rvv10 | 500 | Ni6In4Si6 | 14.999 | 146 | −83.67265 | −0.046 | 0.0011 |
| Our DFT code | r2scan+rvv10 | 500 | Ni6In4Si6 | 15.001 | 146 | −83.67404 | 0.063 | 0.0027 |
| Our DFT code | r2scan+rvv10 | 500 | Ni6In4Si6 | 15.011 | 146 | −83.67427 | 0.033 | 0.0021 |
| Our DFT code | r2scan+rvv10 | 500 | Ni6In4Si6 | 15.016 | 146 | −83.67428 | −0.001 | 0.0017 |
| Our DFT code | r2scan+rvv10 | 500 | Ni6In4Si6 | 15.016 | 146 | −83.67429 | 0.002 | 0.0009 |
| Our DFT code | r2scan+rvv10 | 500 | Ni6In4Si6 | 15.043 | 146 | −83.66554 | 0.020 | 0.0007 |
| Our DFT code | r2scan+rvv10 | 500 | Ni6In4Si6 | 15.053 | 146 | −83.66569 | 0.010 | 0.0018 |
| Our DFT code | r2scan+rvv10 | 500 | Ni6In4Si6 | 15.055 | 146 | −83.66570 | 0.002 | 0.0027 |
| Our DFT code | r2scan+rvv10 | 500 | Ni6In4Si6 | 15.055 | 146 | −83.66570 | 0.002 | 0.0022 |
| Our DFT code | r2scan+rvv10 | 500 | Ni6In4Si6 | 15.093 | 146 | −83.66045 | 0.038 | 0.0011 |
| Our DFT code | r2scan+rvv10 | 500 | Ni6In4Si6 | 15.108 | 146 | −83.66127 | 0.044 | 0.0006 |
| Our DFT code | r2scan+rvv10 | 500 | Ni6In4Si6 | 15.118 | 146 | −83.66141 | 0.012 | 0.0006 |
| Our DFT code | r2scan+rvv10 | 500 | Ni6In4Si6 | 15.121 | 146 | −83.66141 | −0.007 | 0.0013 |
| Our DFT code | r2scan+rvv10 | 500 | Ni6In4Si6 | 15.120 | 146 | −83.66140 | 0.001 | 0.0010 |
